# A search for hops corrected by DFT for O2: K3TaNbRuO9

Its self-consistent runs
| Program | Functional | Cutoff (eV) | Cell | Å³/atom | k-points | Energy (eV) | Pressure (GPa) | Largest force (eV/Å) |
| --- | --- | --- | --- | --- | --- | --- | --- | --- |
| VASP | r2scan+rvv10 (spin) | 600 | K9Ru3Ta3Nb3O26 | 12.594 | 5 | −633.86527 | 0.729 | 0.5913 |
| VASP | r2scan+rvv10 (spin) | 600 | K9Ru3Ta3Nb3O26 | 12.594 | 5 | −633.90122 | 1.041 | 0.0649 |
| VASP | r2scan+rvv10 (spin) | 600 | K9Ru3Ta3Nb3O26 | 12.594 | 5 | −633.90122 | 1.042 | 0.0650 |
| VASP | r2scan+rvv10 (spin) | 600 | K9Ru3Ta3Nb3O26 | 12.594 | 5 | −633.66590 | 0.984 | 0.6708 |
| VASP | r2scan+rvv10 (spin) | 600 | K9Ru3Ta3Nb3O26 | 12.594 | 5 | −633.66590 | 0.981 | 0.6698 |
| VASP | r2scan+rvv10 (spin) | 600 | K9Ru3Ta3Nb3O26 | 12.594 | 5 | −633.64966 | 1.857 | 1.0048 |
| VASP | r2scan+rvv10 (spin) | 600 | K9Ru3Ta3Nb3O26 | 12.594 | 5 | −633.71867 | 1.377 | 0.1716 |
| VASP | r2scan+rvv10 (spin) | 600 | K9Ru3Ta3Nb3O26 | 12.594 | 5 | −633.71867 | 1.388 | 0.1721 |
| VASP | r2scan+rvv10 (spin) | 600 | K9Ru3Ta3Nb3O26 | 12.594 | 5 | −633.60989 | 0.989 | 0.7329 |
| VASP | r2scan+rvv10 (spin) | 600 | K9Ru3Ta3Nb3O26 | 12.594 | 5 | −633.60989 | 0.986 | 0.7330 |
| VASP | r2scan+rvv10 (spin) | 600 | K9Ru3Ta3Nb3O26 | 12.594 | 5 | −633.63884 | 1.592 | 0.6025 |
| VASP | r2scan+rvv10 (spin) | 600 | K9Ru3Ta3Nb3O26 | 12.594 | 5 | −633.63884 | 1.588 | 0.6021 |
| VASP | r2scan+rvv10 (spin) | 600 | K9Ru3Ta3Nb3O26 | 12.594 | 5 | −633.65024 | 1.384 | 0.1633 |
| VASP | r2scan+rvv10 (spin) | 600 | K9Ru3Ta3Nb3O26 | 12.594 | 5 | −633.65024 | 1.384 | 0.1638 |
| VASP | r2scan+rvv10 (spin) | 600 | K9Ru3Ta3Nb3O26 | 12.594 | 5 | −632.61189 | 1.780 | 0.6452 |
| VASP | r2scan+rvv10 (spin) | 600 | K9Ru3Ta3Nb3O26 | 12.594 | 5 | −632.61189 | 1.785 | 0.6454 |
| VASP | r2scan+rvv10 (spin) | 600 | K9Ru3Ta3Nb3O26 | 12.594 | 5 | −632.65098 | 2.453 | 0.2658 |
| VASP | r2scan+rvv10 (spin) | 600 | K9Ru3Ta3Nb3O26 | 12.594 | 5 | −632.65100 | 2.412 | 0.2646 |
| VASP | r2scan+rvv10 (spin) | 600 | K9Ru3Ta3Nb3O26 | 12.594 | 5 | −632.67495 | 2.450 | 0.3149 |
| VASP | r2scan+rvv10 (spin) | 600 | K9Ru3Ta3Nb3O26 | 12.594 | 5 | −632.67495 | 2.446 | 0.3150 |
| VASP | r2scan+rvv10 (spin) | 600 | K9Ru3Ta3Nb3O26 | 12.594 | 5 | −632.67290 | 1.725 | 0.8462 |
| VASP | r2scan+rvv10 (spin) | 600 | K9Ru3Ta3Nb3O26 | 12.594 | 5 | −632.72466 | 2.361 | 0.1267 |
| VASP | r2scan+rvv10 (spin) | 600 | K9Ru3Ta3Nb3O26 | 12.594 | 5 | −632.75121 | 2.319 | 0.3136 |
| VASP | r2scan+rvv10 (spin) | 600 | K9Ru3Ta3Nb3O26 | 12.594 | 5 | −632.66538 | 2.552 | 0.5723 |
| VASP | r2scan+rvv10 (spin) | 600 | K9Ru3Ta3Nb3O26 | 12.594 | 5 | −632.71375 | 3.226 | 0.2255 |
| VASP | r2scan+rvv10 (spin) | 600 | K9Ru3Ta3Nb3O26 | 12.594 | 5 | −632.71375 | 3.224 | 0.2256 |
| VASP | r2scan+rvv10 (spin) | 600 | K9Ru3Ta3Nb3O26 | 12.594 | 5 | −632.72538 | 3.204 | 0.2921 |
| VASP | r2scan+rvv10 (spin) | 600 | K9Ru3Ta3Nb3O26 | 12.594 | 5 | −632.72538 | 3.201 | 0.2929 |
